# The removal of one atom for S1: Ba5Mg4Br18

Its self-consistent runs, the preliminary ones and those for corrections included. Energies and band edges depend on the cutoff and k-points, and different programs and functionals share no zero
| Program | Functional | Cutoff (eV) | Cell | Å³/atom | k-points | Energy (eV) | Pressure (GPa) | Largest force (eV/Å) |
| --- | --- | --- | --- | --- | --- | --- | --- | --- |
| VASP | r2scan+rvv10 | 600 | Ba5Mg3Br18 | 33.304 | 3 | −434.46232 | 0.924 | 4.7782 |
| VASP | r2scan+rvv10 (spin) | 600 | Ba5Mg3Br18 | 33.304 | 3 | −434.46232 | 0.924 | 4.7788 |
| VASP | r2scan+rvv10 (spin) | 600 | Ba5Mg3Br18 | 33.304 | 3 | −434.46232 | 0.925 | 4.7790 |
| VASP | r2scan+rvv10 | 600 | Ba5Mg3Br18 | 32.712 | 3 | −435.69585 | 0.004 | 0.0345 |
| VASP | r2scan+rvv10 | 600 | Ba5Mg3Br18 | 33.751 | 3 | −434.83415 | 0.038 | 0.7517 |
| VASP | r2scan+rvv10 (spin) | 600 | Ba5Mg3Br18 | 33.751 | 3 | −435.17805 | 0.090 | 0.6907 |
| VASP | r2scan+rvv10 (spin) | 600 | Ba5Mg3Br18 | 32.994 | 3 | −435.60914 | −0.016 | 0.0378 |
| VASP | r2scan+rvv10 | 600 | Ba5Mg3Br18 | 32.737 | 3 | −435.69733 | 0.002 | 0.0072 |
| VASP | r2scan+rvv10 (spin) | 600 | Ba5Mg3Br18 | 32.727 | 3 | −435.69695 | 0.006 | 0.0321 |
| VASP | r2scan+rvv10 (spin) | 600 | Ba5Mg3Br18 | 32.732 | 3 | −435.69697 | −0.005 | 0.0315 |
| VASP | r2scan+rvv10 | 600 | Ba5Mg3Br18 | 32.740 | 3 | −435.69735 | −0.003 | 0.0055 |
| VASP | r2scan+rvv10 | 600 | Ba5Mg3Br18 | 32.740 | 10 | −435.70385 | 0.009 | 0.0085 |
| VASP | r2scan+rvv10 | 600 | Ba5Mg4Br18 | 31.760 | 3 | −445.98756 | 0.007 | 0.0043 |
| VASP | r2scan+rvv10 | 600 | Ba5Mg4Br18 | 31.760 | 10 | −445.99957 | 0.008 | 0.0040 |
| VASP | r2scan+rvv10 | 600 | Ba5Mg4Br18 | 31.766 | 3 | −445.98752 | 0.005 | 0.0056 |
| VASP | r2scan+rvv10 | 600 | Ba5Mg4Br18 | 31.766 | 10 | −445.99951 | 0.004 | 0.0071 |
